# More states and competing phases in DFT: KSe5Br3N4O3

DFT here is VASP in r²SCAN+rVV10.

S11, as DFT relaxed it:
P1; a 7.382, b 10.774, c 11.385, α 70.9, β 77.5, γ 75.6
K 0.564 0.943 0.822
K 0.098 0.691 0.148
Se 0.267 0.032 0.184
Se 0.850 0.084 0.925
Se 0.283 0.750 0.784
Se 0.928 0.805 0.473
Se 0.027 0.981 0.611
Se 0.418 0.339 0.945
Se 0.692 0.232 0.037
Se 0.262 0.156 0.980
Se 0.671 0.610 0.970
Se 0.565 0.621 0.169
Br 0.968 0.126 0.288
Br 0.001 0.226 0.734
Br 0.995 0.502 0.988
Br 0.900 0.603 0.646
Br 0.444 0.412 0.267
Br 0.676 0.872 0.127
N 0.936 0.472 0.352
N 0.490 0.228 0.665
N 0.504 0.322 0.592
N 0.899 0.382 0.425
N 0.496 0.660 0.442
N 0.520 0.029 0.414
N 0.415 0.105 0.449
N 0.456 0.625 0.545
O 0.303 0.762 0.923
O 0.417 0.848 0.679
O 0.057 0.747 0.361
O 0.037 0.870 0.763
O 0.799 0.016 0.611
O 0.106 0.850 0.526
K has 5 or 6 Br/N/O at 2.63–3.54 Å; Se has 0 to 3 Br/O at 1.62–3.20 Å; N–N contacts of 1.10 Å; Se–Se contacts of 2.26–2.40 Å.

The relaxation of S11 on the coarser k-mesh, printed by the script:
step   energy/eV  volume/Å³  force/(eV/Å)  pressure/GPa  cycles
   1  -357.02773    821.941        0.7069         0.636      11
   2  -357.01947    805.609        0.7262         0.863      10
   3  -357.10244    821.013        0.0885         0.047      12
   4  -357.10321    819.366         0.113        -0.052      10
   5  -357.10906    819.802        0.0512        -0.026      10
   6   -357.1095    820.179        0.0454        -0.005      10
   7  -357.11114    819.377        0.0217        -0.005      10

VASP's OSZICAR for S11, on the final 4×3×2 k-mesh:
       N       E                     dE             d eps       ncg     rms          rms(c)
DAV:   1    -0.357178479884E+03   -0.35718E+03   -0.40226E+00  4880   0.116E+01    0.180E+00
DAV:   2    -0.357115659706E+03    0.62820E-01   -0.38517E-01  5704   0.492E+00    0.975E-01
DAV:   3    -0.357119728881E+03   -0.40692E-02   -0.10719E-01  5872   0.124E+00    0.672E-01
DAV:   4    -0.357119977719E+03   -0.24884E-03   -0.20475E-02  6488   0.118E+00    0.336E-01
DAV:   5    -0.357117567610E+03    0.24101E-02   -0.77928E-03  5784   0.645E-01    0.102E-01
DAV:   6    -0.357117687934E+03   -0.12032E-03   -0.33676E-03  6088   0.213E-01    0.658E-02
DAV:   7    -0.357117551499E+03    0.13643E-03   -0.36542E-04  6104   0.153E-01    0.404E-02
DAV:   8    -0.357117523678E+03    0.27821E-04   -0.17518E-04  5376   0.516E-02    0.277E-02
DAV:   9    -0.357117508076E+03    0.15602E-04   -0.50270E-05  4808   0.441E-02    0.130E-02
DAV:  10    -0.357117507955E+03    0.12105E-06   -0.25058E-05  3368   0.277E-02
   1 F= -.35711751E+03 E0= -.35711751E+03  d E =-.382460E-12

S16, as DFT relaxed it:
P1; a 6.750, b 12.512, c 19.371, α 99.5, β 90.6, γ 95.8
K 0.196 0.356 0.070
K 0.808 0.367 0.375
K 0.696 0.356 0.570
K 0.308 0.367 0.875
Se 0.239 0.137 0.163
Se 0.566 0.466 0.227
Se 0.088 0.979 0.194
Se 0.768 0.023 0.218
Se 0.082 0.179 0.451
Se 0.028 0.978 0.428
Se 0.349 0.488 0.442
Se 0.697 0.965 0.393
Se 0.517 0.968 0.494
Se 0.211 0.247 0.279
Se 0.739 0.138 0.663
Se 0.066 0.467 0.728
Se 0.589 0.980 0.694
Se 0.269 0.024 0.718
Se 0.582 0.180 0.951
Se 0.527 0.978 0.928
Se 0.849 0.488 0.942
Se 0.196 0.965 0.893
Se 0.016 0.967 0.994
Se 0.712 0.248 0.779
Br 0.679 0.538 0.059
Br 0.570 0.905 0.129
Br 0.940 0.421 0.219
Br 0.745 0.197 0.066
Br 0.951 0.783 0.006
Br 0.465 0.163 0.338
Br 0.180 0.539 0.559
Br 0.070 0.905 0.630
Br 0.441 0.422 0.719
Br 0.243 0.197 0.566
Br 0.446 0.783 0.506
Br 0.965 0.163 0.838
N 0.218 0.596 0.120
N 0.309 0.690 0.300
N 0.316 0.779 0.316
N 0.215 0.685 0.135
N 0.784 0.707 0.266
N 0.905 0.611 0.414
N 0.921 0.700 0.428
N 0.871 0.759 0.235
N 0.718 0.596 0.619
N 0.813 0.690 0.798
N 0.815 0.778 0.817
N 0.715 0.685 0.633
N 0.286 0.708 0.766
N 0.407 0.610 0.914
N 0.424 0.699 0.927
N 0.373 0.760 0.735
O 0.436 0.360 0.181
O 0.859 0.217 0.467
O 0.534 0.457 0.310
O 0.189 0.384 0.407
O 0.547 0.438 0.469
O 0.009 0.187 0.309
O 0.936 0.360 0.681
O 0.359 0.217 0.967
O 0.035 0.457 0.810
O 0.689 0.384 0.907
O 0.047 0.438 0.969
O 0.509 0.188 0.809
K has 6 or 8 Br/N/O at 2.59–3.46 Å; Se has 0 to 2 Br/O at 1.64–2.46 Å; N–N contacts of 1.10 Å; Se–Se contacts of 2.31–2.48 Å.

The relaxation of S16 on the coarser k-mesh, printed by the script:
step   energy/eV  volume/Å³  force/(eV/Å)  pressure/GPa  cycles
   1  -714.36067   1611.783        0.6208         0.616      11
   2  -714.34322   1579.759        0.6307          0.83      13
   3  -714.49156   1600.931         0.103         0.082      11
   4  -714.47759   1605.241        0.2013         -0.16      11
   5  -714.51131   1604.683        0.0387        -0.005      11

VASP's OSZICAR for S16, on the final 4×2×2 k-mesh:
       N       E                     dE             d eps       ncg     rms          rms(c)
DAV:   1    -0.714662020239E+03   -0.71466E+03   -0.82612E+00  8265   0.120E+01    0.249E+00
DAV:   2    -0.714554431758E+03    0.10759E+00   -0.97171E-01 10095   0.419E+00    0.140E+00
DAV:   3    -0.714550165929E+03    0.42658E-02   -0.16863E-01  9330   0.115E+00    0.999E-01
DAV:   4    -0.714543727152E+03    0.64388E-02   -0.41015E-02 11355   0.120E+00    0.424E-01
DAV:   5    -0.714539189574E+03    0.45376E-02   -0.20258E-02  9690   0.575E-01    0.229E-01
DAV:   6    -0.714538838210E+03    0.35136E-03   -0.70516E-03 10620   0.275E-01    0.116E-01
DAV:   7    -0.714538272590E+03    0.56562E-03   -0.78600E-04  9705   0.129E-01    0.613E-02
DAV:   8    -0.714537886794E+03    0.38580E-03   -0.57606E-04  8595   0.812E-02    0.288E-02
DAV:   9    -0.714537825357E+03    0.61437E-04   -0.35187E-04  9960   0.527E-02    0.196E-02
DAV:  10    -0.714537826005E+03   -0.64851E-06   -0.97905E-05  7380   0.268E-02
   1 F= -.71453783E+03 E0= -.71453783E+03  d E =-.736719E-23

S38, as DFT relaxed it:
P1; a 7.721, b 9.610, c 23.231, α 79.9, β 88.6, γ 81.8
K 0.718 0.669 0.479
K 0.207 0.377 0.426
K 0.635 0.233 0.970
K 0.140 0.927 0.943
Se 0.447 0.765 0.049
Se 0.944 0.015 0.173
Se 0.208 0.732 0.432
Se 0.920 0.161 0.376
Se 0.942 0.519 0.005
Se 0.524 0.870 0.188
Se 0.826 0.809 0.176
Se 0.419 0.963 0.094
Se 0.583 0.460 0.338
Se 0.429 0.489 0.256
Se 0.510 0.222 0.533
Se 0.038 0.431 0.681
Se 0.138 0.286 0.932
Se 0.855 0.720 0.884
Se 0.990 0.973 0.500
Se 0.595 0.333 0.668
Se 0.893 0.277 0.644
Se 0.473 0.424 0.576
Se 0.538 0.031 0.828
Se 0.344 0.061 0.757
Br 0.208 0.649 0.098
Br 0.954 0.106 0.072
Br 0.708 0.676 0.335
Br 0.947 0.963 0.317
Br 0.149 0.601 0.279
Br 0.805 0.329 0.467
Br 0.268 0.109 0.580
Br 0.049 0.626 0.603
Br 0.643 0.257 0.824
Br 0.896 0.543 0.817
Br 0.078 0.157 0.798
Br 0.723 0.880 0.976
N 0.889 0.431 0.153
N 0.518 0.308 0.085
N 0.504 0.326 0.130
N 0.829 0.408 0.197
N 0.221 0.199 0.219
N 0.464 0.111 0.394
N 0.488 0.994 0.399
N 0.306 0.149 0.257
N 0.980 0.896 0.705
N 0.572 0.755 0.592
N 0.520 0.777 0.634
N 0.840 0.888 0.710
N 0.320 0.603 0.746
N 0.400 0.657 0.913
N 0.431 0.541 0.918
N 0.394 0.654 0.774
O 0.048 0.634 0.438
O 0.383 0.623 0.459
O 0.040 0.272 0.341
O 0.111 0.382 0.002
O 0.813 0.928 0.475
O 0.077 0.070 0.431
O 0.972 0.194 0.941
O 0.311 0.170 0.955
O 0.965 0.842 0.852
O 0.154 0.830 0.502
O 0.765 0.475 0.980
O 0.018 0.631 0.938
K has 6 to 8 Br/N/O at 2.66–3.86 Å; Se has 0 to 3 Br/O at 1.62–2.92 Å; N–N contacts of 1.10 Å; Se–Se contacts of 2.22–2.36 Å.

The relaxation of S38 on the coarser k-mesh, printed by the script:
step   energy/eV  volume/Å³  force/(eV/Å)  pressure/GPa  cycles
   1  -713.81345   1677.226        0.6619         0.605      11
   2  -713.80123   1710.993        0.6554         0.434      14
   3  -713.94651   1681.751        0.1652        -0.008      11
   4  -713.95347   1681.581        0.1232        -0.059      11
   5  -713.96253   1681.238        0.0825        -0.016      11
   6  -713.96843   1682.655        0.0616        -0.002      11
   7  -713.97184   1679.922        0.0374        -0.007      10

VASP's OSZICAR for S38, on the final 3×3×1 k-mesh:
       N       E                     dE             d eps       ncg     rms          rms(c)
DAV:   1    -0.714102540877E+03   -0.71410E+03   -0.82908E+00  3465   0.122E+01    0.251E+00
DAV:   2    -0.713991514585E+03    0.11103E+00   -0.88885E-01  4245   0.457E+00    0.166E+00
DAV:   3    -0.713994712361E+03   -0.31978E-02   -0.18308E-01  3840   0.113E+00    0.112E+00
DAV:   4    -0.713989499571E+03    0.52128E-02   -0.40719E-02  4950   0.122E+00    0.508E-01
DAV:   5    -0.713983823542E+03    0.56760E-02   -0.18019E-02  4035   0.596E-01    0.272E-01
DAV:   6    -0.713983500030E+03    0.32351E-03   -0.10048E-02  4665   0.340E-01    0.145E-01
DAV:   7    -0.713982732357E+03    0.76767E-03   -0.14963E-03  3990   0.183E-01    0.525E-02
DAV:   8    -0.713982500668E+03    0.23169E-03   -0.53798E-04  4050   0.759E-02    0.382E-02
DAV:   9    -0.713982393754E+03    0.10691E-03   -0.25226E-04  4230   0.726E-02    0.209E-02
DAV:  10    -0.713982387707E+03    0.60476E-05   -0.14489E-04  3915   0.356E-02
   1 F= -.71398239E+03 E0= -.71398239E+03  d E =-.221254E-12

S10, as DFT relaxed it:
P1; a 7.009, b 10.053, c 11.927, α 77.4, β 86.0, γ 82.9
K 0.625 0.900 0.771
K 0.120 0.716 0.097
Se 0.957 0.097 0.226
Se 0.814 0.084 0.925
Se 0.170 0.742 0.809
Se 0.049 0.791 0.414
Se 0.102 0.986 0.578
Se 0.296 0.172 0.968
Se 0.591 0.250 0.983
Se 0.256 0.030 0.156
Se 0.669 0.592 0.979
Se 0.583 0.614 0.159
Br 0.999 0.258 0.345
Br 0.917 0.214 0.733
Br 0.976 0.452 0.990
Br 0.094 0.585 0.564
Br 0.398 0.423 0.232
Br 0.731 0.899 0.136
N 0.629 0.483 0.461
N 0.454 0.178 0.670
N 0.380 0.281 0.639
N 0.676 0.585 0.427
N 0.570 0.525 0.708
N 0.600 0.999 0.413
N 0.518 0.094 0.429
N 0.620 0.625 0.703
O 0.976 0.814 0.866
O 0.345 0.748 0.894
O 0.186 0.747 0.310
O 0.249 0.897 0.689
O 0.896 0.924 0.603
O 0.206 0.889 0.467
K has 6 Br/N/O at 2.66–3.46 Å; Se has 0 to 3 Br/O at 1.62–2.85 Å; N–N contacts of 1.10 Å; Se–Se contacts of 2.24–2.40 Å.

The relaxation of S10 on the coarser k-mesh, printed by the script:
step   energy/eV  volume/Å³  force/(eV/Å)  pressure/GPa  cycles
   1  -357.10294    821.286        0.7617         0.652      11
   2   -357.0991    804.968        0.7635         0.887      10
   3  -357.18433    817.477        0.2408         0.199      13
   4  -357.19447     813.23        0.1214         -0.03      10
   5  -357.19661    812.609        0.1387        -0.054      11
   6  -357.19976     813.81        0.0906        -0.002      10
   7  -357.20354    813.054        0.0361        -0.006      10

VASP's OSZICAR for S10, on the final 4×3×2 k-mesh:
       N       E                     dE             d eps       ncg     rms          rms(c)
DAV:   1    -0.357247847226E+03   -0.35725E+03   -0.39581E+00  4696   0.116E+01    0.174E+00
DAV:   2    -0.357204595231E+03    0.43252E-01   -0.39112E-01  5792   0.441E+00    0.976E-01
DAV:   3    -0.357206230319E+03   -0.16351E-02   -0.91835E-02  5872   0.117E+00    0.624E-01
DAV:   4    -0.357206165092E+03    0.65227E-04   -0.17945E-02  6576   0.108E+00    0.294E-01
DAV:   5    -0.357204307760E+03    0.18573E-02   -0.70137E-03  5680   0.607E-01    0.104E-01
DAV:   6    -0.357204401485E+03   -0.93725E-04   -0.27220E-03  6088   0.203E-01    0.705E-02
DAV:   7    -0.357204258244E+03    0.14324E-03   -0.36126E-04  6024   0.146E-01    0.385E-02
DAV:   8    -0.357204223379E+03    0.34865E-04   -0.15156E-04  5496   0.536E-02    0.224E-02
DAV:   9    -0.357204207051E+03    0.16328E-04   -0.42020E-05  4576   0.369E-02    0.121E-02
DAV:  10    -0.357204207722E+03   -0.67133E-06   -0.21319E-05  3368   0.279E-02
   1 F= -.35720421E+03 E0= -.35720421E+03  d E =-.152215E-27

S13, as DFT relaxed it:
P1; a 7.405, b 10.610, c 11.551, α 73.4, β 80.7, γ 70.1
K 0.606 0.890 0.825
K 0.111 0.761 0.108
Se 0.234 0.051 0.169
Se 0.775 0.109 0.922
Se 0.178 0.761 0.816
Se 0.018 0.814 0.437
Se 0.037 0.013 0.583
Se 0.306 0.369 0.946
Se 0.600 0.263 0.035
Se 0.194 0.174 0.974
Se 0.863 0.512 0.099
Se 0.582 0.620 0.187
Br 0.910 0.133 0.275
Br 0.878 0.255 0.740
Br 0.825 0.544 0.890
Br 0.050 0.603 0.597
Br 0.418 0.441 0.255
Br 0.644 0.889 0.135
N 0.032 0.351 0.459
N 0.437 0.186 0.669
N 0.445 0.284 0.607
N 0.985 0.415 0.370
N 0.585 0.618 0.519
N 0.541 0.991 0.438
N 0.419 0.087 0.418
N 0.528 0.629 0.611
O 0.971 0.818 0.891
O 0.343 0.755 0.899
O 0.162 0.760 0.328
O 0.191 0.936 0.699
O 0.841 0.970 0.628
O 0.168 0.879 0.495
K has 5 or 6 Br/N/O at 2.62–3.63 Å; Se has 0 to 3 Br/O at 1.62–2.96 Å; N–N contacts of 1.10 Å; Se–Se contacts of 2.24–2.40 Å.

The relaxation of S13 on the coarser k-mesh, printed by the script:
step   energy/eV  volume/Å³  force/(eV/Å)  pressure/GPa  cycles
   1  -357.06193    823.086        0.7095         0.633      12
   2  -357.05223    806.732        0.7293         0.843      11
   3  -357.13752     819.52        0.1142         0.111      11
   4  -357.14047    820.083        0.1579        -0.088      10
   5  -357.14669     819.89        0.0558        -0.047      10
   6  -357.14667    818.455        0.0519         0.033      10
   7  -357.15001    818.451        0.0415        -0.014      10
   8  -357.15102    817.155        0.0765         -0.01      10
   9  -357.15256    816.016        0.1301        -0.009      10
  10  -357.15377     816.35        0.2884         -0.05      11
  11  -357.15551    816.361        0.1595         -0.03      10
  12  -357.15648     815.83        0.0379             0      10

VASP's OSZICAR for S13, on the final 4×3×2 k-mesh:
       N       E                     dE             d eps       ncg     rms          rms(c)
DAV:   1    -0.357195768413E+03   -0.35720E+03   -0.40331E+00  4648   0.116E+01    0.170E+00
DAV:   2    -0.357158313377E+03    0.37455E-01   -0.41373E-01  5800   0.409E+00    0.996E-01
DAV:   3    -0.357156403851E+03    0.19095E-02   -0.85571E-02  5928   0.122E+00    0.628E-01
DAV:   4    -0.357154959471E+03    0.14444E-02   -0.16537E-02  6496   0.956E-01    0.251E-01
DAV:   5    -0.357153402864E+03    0.15566E-02   -0.57746E-03  5928   0.494E-01    0.110E-01
DAV:   6    -0.357153354316E+03    0.48548E-04   -0.20820E-03  5904   0.184E-01    0.733E-02
DAV:   7    -0.357153124101E+03    0.23022E-03   -0.47387E-04  6192   0.160E-01    0.406E-02
DAV:   8    -0.357153047401E+03    0.76700E-04   -0.19622E-04  5488   0.685E-02    0.270E-02
DAV:   9    -0.357153027680E+03    0.19722E-04   -0.97122E-05  5512   0.494E-02    0.129E-02
DAV:  10    -0.357153034858E+03   -0.71780E-05   -0.39535E-05  4592   0.259E-02
   1 F= -.35715303E+03 E0= -.35715303E+03  d E =-.147329E-17

S14, as DFT relaxed it:
P1; a 7.417, b 10.735, c 11.383, α 70.9, β 77.2, γ 75.6
K 0.564 0.934 0.831
K 0.084 0.684 0.159
Se 0.254 0.025 0.189
Se 0.833 0.081 0.936
Se 0.271 0.748 0.794
Se 0.927 0.802 0.481
Se 0.020 0.981 0.619
Se 0.402 0.334 0.952
Se 0.671 0.229 0.048
Se 0.252 0.149 0.986
Se 0.658 0.603 0.981
Se 0.549 0.615 0.180
Br 0.952 0.118 0.292
Br 0.978 0.228 0.745
Br 0.980 0.495 0.000
Br 0.897 0.601 0.656
Br 0.425 0.406 0.275
Br 0.664 0.865 0.139
N 0.916 0.466 0.367
N 0.470 0.217 0.671
N 0.477 0.313 0.598
N 0.879 0.373 0.435
N 0.482 0.649 0.457
N 0.517 0.010 0.424
N 0.407 0.092 0.446
N 0.455 0.615 0.561
O 0.288 0.755 0.934
O 0.406 0.847 0.692
O 0.058 0.743 0.370
O 0.026 0.870 0.772
O 0.794 0.015 0.617
O 0.102 0.849 0.535
K has 5 or 6 Br/N/O at 2.63–3.55 Å; Se has 0 to 3 Br/O at 1.62–3.20 Å; N–N contacts of 1.10 Å; Se–Se contacts of 2.26–2.40 Å.

The relaxation of S14 on the coarser k-mesh, printed by the script:
step   energy/eV  volume/Å³  force/(eV/Å)  pressure/GPa  cycles
   1  -357.01676    821.744        0.6932         0.634      11
   2  -357.00835    805.416        0.7116         0.856      10
   3  -357.09081    820.335        0.0921         0.002      13
   4  -357.08572    818.783        0.2202        -0.118      11
   5  -357.10336    820.244        0.0522        -0.014      10
   6  -357.10532    819.648        0.0368        -0.008      10

VASP's OSZICAR for S14, on the final 3×3×2 k-mesh:
       N       E                     dE             d eps       ncg     rms          rms(c)
DAV:   1    -0.357168702799E+03   -0.35717E+03   -0.40032E+00  3456   0.117E+01    0.176E+00
DAV:   2    -0.357110762130E+03    0.57941E-01   -0.38493E-01  4096   0.481E+00    0.969E-01
DAV:   3    -0.357114018633E+03   -0.32565E-02   -0.10069E-01  4168   0.120E+00    0.668E-01
DAV:   4    -0.357114115736E+03   -0.97104E-04   -0.19843E-02  4680   0.116E+00    0.329E-01
DAV:   5    -0.357111762538E+03    0.23532E-02   -0.74997E-03  4120   0.641E-01    0.101E-01
DAV:   6    -0.357111876027E+03   -0.11349E-03   -0.32783E-03  4344   0.211E-01    0.661E-02
DAV:   7    -0.357111729728E+03    0.14630E-03   -0.37492E-04  4304   0.154E-01    0.405E-02
DAV:   8    -0.357111703914E+03    0.25813E-04   -0.17843E-04  3880   0.521E-02    0.282E-02
DAV:   9    -0.357111689730E+03    0.14185E-04   -0.51784E-05  3456   0.452E-02    0.127E-02
DAV:  10    -0.357111690906E+03   -0.11761E-05   -0.29087E-05  2576   0.282E-02
   1 F= -.35711169E+03 E0= -.35711169E+03  d E =-.374434E-12

S15, as DFT relaxed it:
P1; a 7.038, b 10.692, c 10.943, α 77.6, β 89.9, γ 80.8
K 0.419 0.783 0.952
K 0.790 0.175 0.840
Se 0.557 0.171 0.146
Se 0.125 0.952 0.119
Se 0.867 0.858 0.803
Se 0.103 0.440 0.733
Se 0.003 0.568 0.965
Se 0.461 0.904 0.392
Se 0.149 0.010 0.307
Se 0.651 0.953 0.214
Se 0.302 0.026 0.669
Se 0.479 0.122 0.516
Br 0.771 0.262 0.264
Br 0.075 0.725 0.199
Br 0.980 0.084 0.579
Br 0.055 0.638 0.569
Br 0.499 0.328 0.584
Br 0.224 0.191 0.966
N 0.246 0.406 0.246
N 0.583 0.632 0.214
N 0.641 0.580 0.308
N 0.161 0.379 0.329
N 0.557 0.626 0.642
N 0.572 0.409 0.927
N 0.560 0.482 0.985
N 0.531 0.681 0.715
O 0.035 0.911 0.875
O 0.660 0.945 0.829
O 0.981 0.347 0.680
O 0.823 0.704 0.932
O 0.197 0.617 0.903
O 0.927 0.493 0.841
K has 7 or 8 Br/N/O at 2.68–3.64 Å; Se has 0 to 3 Br/O at 1.61–2.92 Å; N–N contacts of 1.10 Å; Se–Se contacts of 2.25–2.39 Å.

The relaxation of S15 on the coarser k-mesh, printed by the script:
step   energy/eV  volume/Å³  force/(eV/Å)  pressure/GPa  cycles
   1   -357.0479    798.227        0.7111         0.688      11
   2  -357.03838    782.367        0.7191          0.93      10
   3  -357.12706    795.145        0.1829           0.2      12
   4  -357.11563     794.91        0.3075        -0.189      10
   5  -357.14048    795.498        0.1277        -0.061      10
   6  -357.14347    795.485         0.142        -0.106      10
   7  -357.14735    795.435        0.0654        -0.043      10
   8  -357.14864    794.038        0.0434        -0.008      10
   9  -357.15184    793.717        0.0462        -0.016      11
  10  -357.15302    793.739        0.1446        -0.058      11
  11  -357.15484    794.405        0.0806        -0.011      11
  12   -357.1557    795.077        0.0516        -0.014      11
  13  -357.15623     796.03        0.0407        -0.005      11
  14   -357.1567    796.538        0.1236        -0.022      11
  15  -357.15717    796.675        0.0706        -0.016      10
  16  -357.15731    797.213         0.024        -0.006      10
  17  -357.19529    797.213        0.1003         -0.03      11
  18  -357.18913    781.375        0.1053           0.2      11
  19  -357.19883     793.33         0.033        -0.009      11

VASP's OSZICAR for S15, on the final 4×3×2 k-mesh:
       N       E                     dE             d eps       ncg     rms          rms(c)
DAV:   1    -0.357236058252E+03   -0.35724E+03   -0.39882E+00  4800   0.118E+01    0.161E+00
DAV:   2    -0.357201141999E+03    0.34916E-01   -0.37643E-01  6008   0.394E+00    0.122E+00
DAV:   3    -0.357201620597E+03   -0.47860E-03   -0.72121E-02  5520   0.997E-01    0.760E-01
DAV:   4    -0.357200630945E+03    0.98965E-03   -0.14848E-02  6800   0.968E-01    0.289E-01
DAV:   5    -0.357199101606E+03    0.15293E-02   -0.61060E-03  5816   0.473E-01    0.150E-01
DAV:   6    -0.357199106258E+03   -0.46515E-05   -0.29550E-03  6656   0.237E-01    0.901E-02
DAV:   7    -0.357198877457E+03    0.22880E-03   -0.43416E-04  5864   0.161E-01    0.325E-02
DAV:   8    -0.357198839055E+03    0.38401E-04   -0.19780E-04  5576   0.601E-02    0.180E-02
DAV:   9    -0.357198828634E+03    0.10421E-04   -0.57765E-05  4984   0.400E-02    0.112E-02
DAV:  10    -0.357198829878E+03   -0.12442E-05   -0.17759E-05  3272   0.252E-02
   1 F= -.35719883E+03 E0= -.35719883E+03  d E =-.715943E-26

S257, as DFT relaxed it:
P1; a 9.362, b 13.099, c 13.113, α 99.1, β 92.8, γ 101.7
K 0.711 0.582 0.393
K 0.738 0.837 0.879
K 0.797 0.109 0.400
K 0.744 0.345 0.913
Se 0.873 0.631 0.138
Se 0.158 0.920 0.433
Se 0.932 0.890 0.182
Se 0.205 0.584 0.496
Se 0.181 0.859 0.162
Se 0.877 0.881 0.605
Se 0.132 0.650 0.933
Se 0.952 0.644 0.684
Se 0.165 0.832 0.982
Se 0.200 0.607 0.674
Se 0.892 0.126 0.089
Se 0.161 0.402 0.438
Se 0.997 0.385 0.163
Se 0.227 0.103 0.476
Se 0.262 0.391 0.174
Se 0.886 0.384 0.643
Se 0.208 0.186 0.936
Se 0.992 0.143 0.671
Se 0.284 0.367 0.998
Se 0.251 0.140 0.655
Br 0.742 0.844 0.414
Br 0.035 0.647 0.305
Br 0.386 0.869 0.429
Br 0.782 0.608 0.927
Br 0.060 0.919 0.771
Br 0.381 0.630 0.936
Br 0.816 0.367 0.426
Br 0.076 0.150 0.255
Br 0.407 0.372 0.442
Br 0.764 0.090 0.895
Br 0.051 0.387 0.808
Br 0.431 0.127 0.929
N 0.562 0.885 0.063
N 0.474 0.645 0.268
N 0.420 0.682 0.212
N 0.545 0.900 0.146
N 0.397 0.883 0.713
N 0.578 0.624 0.602
N 0.574 0.652 0.685
N 0.462 0.871 0.780
N 0.632 0.327 0.120
N 0.507 0.114 0.296
N 0.431 0.118 0.231
N 0.594 0.337 0.198
N 0.432 0.423 0.729
N 0.579 0.087 0.655
N 0.615 0.090 0.577
N 0.493 0.393 0.787
O 0.818 0.759 0.171
O 0.889 0.920 0.068
O 0.727 0.560 0.172
O 0.838 0.515 0.681
O 0.909 0.670 0.569
O 0.732 0.866 0.669
O 0.939 0.265 0.068
O 0.970 0.462 0.080
O 0.749 0.121 0.154
O 0.909 0.020 0.585
O 0.959 0.214 0.582
O 0.736 0.318 0.677
K has 7 to 9 Br/N/O at 2.74–3.69 Å; Se has 0 to 2 Br/O at 1.61–3.65 Å; N–N contacts of 1.10 Å; Se–Se contacts of 2.31–2.47 Å.

The relaxation of S257 on the coarser k-mesh, printed by the script:
step   energy/eV  volume/Å³  force/(eV/Å)  pressure/GPa  cycles
   1  -714.34106   1552.694        0.5619         0.747      11
   2  -714.31953   1521.838        0.5755         0.984      11
   3  -714.45724   1555.069        0.1243        -0.029      13
   4  -714.45911   1551.555        0.1459        -0.132      11
   5  -714.47701   1552.015        0.0565         0.001      11
   6  -714.47881   1552.031        0.0607         0.019      10
   7   -714.4829   1550.881        0.0579        -0.014      11
   8  -714.48416   1550.429        0.0517         -0.03      10
   9  -714.48543   1550.113        0.0465        -0.018      10
  10  -714.48571    1549.06        0.0599        -0.013      10
  11  -714.48633   1548.236        0.0556        -0.007      11
  12  -714.48656   1549.489        0.0384         0.007      11

VASP's OSZICAR for S257, on the final 3×2×2 k-mesh:
       N       E                     dE             d eps       ncg     rms          rms(c)
DAV:   1    -0.714630563543E+03   -0.71463E+03   -0.79656E+00  5175   0.117E+01    0.255E+00
DAV:   2    -0.714546570957E+03    0.83993E-01   -0.74315E-01  6570   0.462E+00    0.150E+00
DAV:   3    -0.714557588988E+03   -0.11018E-01   -0.19005E-01  6720   0.118E+00    0.944E-01
DAV:   4    -0.714560564265E+03   -0.29753E-02   -0.37152E-02  7620   0.113E+00    0.508E-01
DAV:   5    -0.714555766718E+03    0.47975E-02   -0.13985E-02  6255   0.673E-01    0.168E-01
DAV:   6    -0.714556149874E+03   -0.38316E-03   -0.71124E-03  7275   0.226E-01    0.101E-01
DAV:   7    -0.714556061767E+03    0.88108E-04   -0.59663E-04  6585   0.146E-01    0.499E-02
DAV:   8    -0.714556065150E+03   -0.33834E-05   -0.22756E-04  6180   0.426E-02    0.312E-02
DAV:   9    -0.714556051239E+03    0.13911E-04   -0.14399E-05  2880   0.271E-02
   1 F= -.71455605E+03 E0= -.71455605E+03  d E =-.153183E-26

S1917, as DFT relaxed it:
P21; a 9.881, b 6.771, c 12.083, α 90.0, β 90.8, γ 90.0
K 2a 0.381 0.759 0.912
Se 2a 0.649 0.245 0.378
Se 2a 0.019 0.477 0.943
Se 2a 0.424 0.196 0.417
Se 2a 0.287 0.497 0.169
Se 2a 0.324 0.157 0.243
Br 2a 0.761 0.685 0.015
Br 2a 0.276 0.432 0.682
Br 2a 0.299 0.666 0.343
N 2a 0.109 0.017 0.730
N 2a 0.997 0.161 0.458
N 2a 0.899 0.606 0.530
N 2a 0.009 0.955 0.750
O 2a 0.040 0.899 0.176
O 2a 0.429 0.561 0.108
O 2a 0.879 0.165 0.076
K has 5 Br/O at 2.65–3.70 Å; Se has 0 to 3 Br/O at 1.62–3.66 Å; N–N contacts of 1.10 Å; Se–Se contacts of 2.30–2.50 Å.

The relaxation of S1917 on the coarser k-mesh, printed by the script:
step   energy/eV  volume/Å³  force/(eV/Å)  pressure/GPa  cycles
   1  -356.27893    807.836        0.7527         0.578      11
   2  -356.27083    824.098        0.7355         0.403      12
   3  -356.33521    806.868        0.0796        -0.012      11
   4   -356.3245    805.466        0.2628        -0.046      11
   5  -356.33235     813.48        0.1562        -0.092      12
   6  -356.34249    809.302        0.1174         0.011      11
   7  -356.34654    808.538        0.0422        -0.002      10
   8  -356.34693    808.303        0.0214        -0.012      10

VASP's OSZICAR for S1917, on the final 4×3×2 k-mesh:
       N       E                     dE             d eps       ncg     rms          rms(c)
DAV:   1    -0.356467761321E+03   -0.35647E+03   -0.39676E+00  3816   0.113E+01    0.197E+00
DAV:   2    -0.356370735186E+03    0.97026E-01   -0.49372E-01  4920   0.528E+00    0.101E+00
DAV:   3    -0.356377462860E+03   -0.67277E-02   -0.12125E-01  4568   0.121E+00    0.778E-01
DAV:   4    -0.356376875682E+03    0.58718E-03   -0.29146E-02  5576   0.142E+00    0.392E-01
DAV:   5    -0.356373104685E+03    0.37710E-02   -0.10655E-02  4680   0.717E-01    0.166E-01
DAV:   6    -0.356373125258E+03   -0.20573E-04   -0.42441E-03  5256   0.251E-01    0.765E-02
DAV:   7    -0.356372825416E+03    0.29984E-03   -0.48571E-04  4752   0.141E-01    0.376E-02
DAV:   8    -0.356372745506E+03    0.79910E-04   -0.24600E-04  4840   0.657E-02    0.324E-02
DAV:   9    -0.356372714519E+03    0.30987E-04   -0.12302E-04  4696   0.556E-02    0.140E-02
DAV:  10    -0.356372715527E+03   -0.10079E-05   -0.21830E-05  2928   0.267E-02
   1 F= -.35637272E+03 E0= -.35637272E+03  d E =-.361711E-14

K2Se4O9, as DFT relaxed it:
P21/c; a 7.355, b 17.783, c 7.801, α 90.0, β 107.5, γ 90.0
K 4e 0.638 0.407 0.638
K 4e 0.335 0.251 0.873
Se 4e 0.872 0.242 0.969
Se 4e 0.171 0.424 0.666
Se 4e 0.691 0.413 0.188
Se 4e 0.105 0.409 0.058
O 4e 0.696 0.300 0.973
O 4e 0.919 0.308 0.656
O 4e 0.286 0.357 0.596
O 4e 0.927 0.406 0.281
O 4e 0.334 0.499 0.666
O 4e 0.591 0.355 0.301
O 4e 0.264 0.409 0.906
O 4e 0.907 0.064 0.411
O 4e 0.100 0.189 0.568
K has 6 or 8 O at 2.49–3.19 Å; Se has 2 or 3 O at 1.63–1.98 Å.

The relaxation of K2Se4O9 on the coarser k-mesh, printed by the script:
step   energy/eV  volume/Å³  force/(eV/Å)  pressure/GPa  cycles
   1  -567.73182   1031.939        0.2746        -0.893       9
   2  -567.83518   1012.115        0.2893        -0.592      10
   3  -567.93715    990.357        0.1826        -0.252      10
   4  -567.95374    969.195        0.0811         0.098      11
   5  -567.96663    968.887        0.0573         0.118      11
   6  -567.96539    972.425        0.0487        -0.032      11
   7  -567.96982    973.009        0.0307        -0.037      11

VASP's OSZICAR for K2Se4O9, on the final 4×3×2 k-mesh:
       N       E                     dE             d eps       ncg     rms          rms(c)
DAV:   1    -0.568162723428E+03   -0.56816E+03   -0.80564E+00  9561   0.147E+01    0.311E+00
DAV:   2    -0.567952355538E+03    0.21037E+00   -0.95315E-01 10326   0.674E+00    0.183E+00
DAV:   3    -0.567972626791E+03   -0.20271E-01   -0.33102E-01 11631   0.180E+00    0.122E+00
DAV:   4    -0.567978113512E+03   -0.54867E-02   -0.54138E-02 11730   0.148E+00    0.618E-01
DAV:   5    -0.567971502360E+03    0.66112E-02   -0.18382E-02 11037   0.763E-01    0.258E-01
DAV:   6    -0.567972001302E+03   -0.49894E-03   -0.11323E-02 12693   0.373E-01    0.176E-01
DAV:   7    -0.567971745264E+03    0.25604E-03   -0.10239E-03 10677   0.166E-01    0.107E-01
DAV:   8    -0.567971784467E+03   -0.39202E-04   -0.62085E-04 12810   0.932E-02    0.407E-02
DAV:   9    -0.567971786280E+03   -0.18132E-05   -0.40107E-05  6105   0.418E-02
   1 F= -.56797179E+03 E0= -.56797179E+03  d E =-.147613E-24

K2SeBr4, as DFT relaxed it:
I4/mmm; a 7.456, b 7.456, c 8.386, α 90.0, β 90.0, γ 90.0
K 4d 0.500 0.000 0.250
Se 2b 0.000 0.000 0.500
Br 8h 0.247 0.753 0.500
K has 8 Br at 3.37 Å; Se has 4 Br at 2.61 Å.

The relaxation of K2SeBr4 on the coarser k-mesh, printed by the script:
step  energy/eV  volume/Å³  force/(eV/Å)  pressure/GPa  cycles
   1   -91.0594    242.432        0.0525        -0.561       8
   2  -91.07021    237.615        0.0538        -0.314       9
   3  -91.07418    233.086        0.0081         0.051      11

VASP's OSZICAR for K2SeBr4, on the final 4×4×5 k-mesh:
       N       E                     dE             d eps       ncg     rms          rms(c)
DAV:   1    -0.911070548608E+02   -0.91107E+02   -0.96222E-01  2368   0.692E+00    0.864E-01
DAV:   2    -0.910755272905E+02    0.31528E-01   -0.93202E-02  3392   0.266E+00    0.766E-01
DAV:   3    -0.910760893258E+02   -0.56204E-03   -0.19623E-02  2704   0.678E-01    0.355E-01
DAV:   4    -0.910767585537E+02   -0.66923E-03   -0.30644E-03  3120   0.303E-01    0.131E-01
DAV:   5    -0.910768765930E+02   -0.11804E-03   -0.49702E-04  3296   0.139E-01    0.107E-01
DAV:   6    -0.910768832315E+02   -0.66385E-05   -0.50894E-05  3304   0.391E-02    0.533E-02
DAV:   7    -0.910768799654E+02    0.32661E-05   -0.14735E-05  2544   0.254E-02    0.113E-02
DAV:   8    -0.910768801891E+02   -0.22372E-06   -0.55547E-06  2640   0.125E-02
   1 F= -.91076880E+02 E0= -.91076880E+02  d E =-.136434E-22

Se2Br, as DFT relaxed it:
Pnma; a 14.453, b 3.630, c 12.342, α 90.0, β 90.0, γ 90.0
Se 4c 0.727 0.750 0.064
Se 4c 0.686 0.250 0.194
Se 4c 0.402 0.750 0.407
Se 4c 0.419 0.250 0.267
Br 4c 0.150 0.750 0.142
Br 4c 0.443 0.750 0.107
Se has 0 or 2 Br at 2.70–2.76 Å; Se–Se contacts of 2.49–2.56 Å.

The relaxation of Se2Br on the coarser k-mesh, printed by the script:
step   energy/eV  volume/Å³  force/(eV/Å)  pressure/GPa  cycles
   1  -331.89498    714.842        0.3244        -1.555       8
   2  -331.98245      700.6        0.3353        -1.437      11
   3  -332.17813    674.009        0.1929        -0.819      11
   4   -332.2373    648.817        0.0253         0.193      11
   5  -332.24053    656.042        0.0157          0.03       9
   6  -332.24196    655.234        0.0065             0       9
   7  -332.30806    655.234        0.0911         0.045       7
   8  -332.31268    642.195        0.0941         0.383      11
   9   -332.3307     647.59        0.0331        -0.006       9

VASP's OSZICAR for Se2Br, on the final 6×2×2 k-mesh:
       N       E                     dE             d eps       ncg     rms          rms(c)
DAV:   1    -0.332328292736E+03   -0.33233E+03   -0.27949E+00  3504   0.616E+00    0.747E-01
DAV:   2    -0.332327828824E+03    0.46391E-03   -0.10193E-01  4096   0.937E-01    0.445E-01
DAV:   3    -0.332330059654E+03   -0.22308E-02   -0.21880E-02  3820   0.371E-01    0.227E-01
DAV:   4    -0.332330563259E+03   -0.50360E-03   -0.17433E-03  3936   0.151E-01    0.811E-02
DAV:   5    -0.332330706809E+03   -0.14355E-03   -0.51003E-04  3728   0.829E-02    0.203E-02
DAV:   6    -0.332330699235E+03    0.75737E-05   -0.39521E-05  3624   0.216E-02    0.115E-02
DAV:   7    -0.332330697643E+03    0.15919E-05   -0.14037E-05  2088   0.124E-02
   1 F= -.33233070E+03 E0= -.33233070E+03  d E =-.175041E-13

KSeBr3, as DFT relaxed it:
P21/m; a 5.047, b 8.447, c 7.469, α 90.0, β 96.3, γ 90.0
K 2e 0.217 0.750 0.654
Se 2a 0.000 0.000 0.000
Br 4f 0.279 0.001 0.314
Br 2e 0.742 0.750 0.091
K has 6 Br at 3.29–3.35 Å; Se has 4 Br at 2.60–2.61 Å.

The relaxation of KSeBr3 on the coarser k-mesh, printed by the script:
step   energy/eV  volume/Å³  force/(eV/Å)  pressure/GPa  cycles
   1  -131.48268    333.481        0.0459         -0.66      13
   2   -131.5102    326.849        0.0462        -0.449      12
   3  -131.53933    318.992        0.0307        -0.175      10
   4  -131.54215    314.421        0.0116         0.126      10
   5  -131.54316    315.792        0.0049         0.044      10
   6    -131.544    316.866        0.0056        -0.025      10
   7  -131.54397    317.573        0.0399        -0.119      10
   8  -131.54489    316.873         0.006        -0.016      10
   9  -131.54464    316.553        0.0216        -0.022      10
  10  -131.54514     316.51        0.0022         0.006      10

VASP's OSZICAR for KSeBr3, on the final 5×3×3 k-mesh:
       N       E                     dE             d eps       ncg     rms          rms(c)
DAV:   1    -0.131526677099E+03   -0.13153E+03   -0.13592E+00  1760   0.693E+00    0.670E-01
DAV:   2    -0.131530959529E+03   -0.42824E-02   -0.82123E-02  2800   0.236E+00    0.874E-01
DAV:   3    -0.131530544497E+03    0.41503E-03   -0.27709E-03  2280   0.256E-01    0.774E-01
DAV:   4    -0.131529872209E+03    0.67229E-03   -0.37020E-03  2528   0.346E-01    0.149E-01
DAV:   5    -0.131529833460E+03    0.38748E-04   -0.14520E-03  2428   0.163E-01    0.213E-01
DAV:   6    -0.131529853172E+03   -0.19711E-04   -0.23525E-04  2432   0.798E-02    0.867E-02
DAV:   7    -0.131529859429E+03   -0.62572E-05   -0.47090E-05  2176   0.412E-02    0.637E-02
DAV:   8    -0.131529850203E+03    0.92259E-05   -0.14647E-05  1800   0.193E-02    0.378E-02
DAV:   9    -0.131529849320E+03    0.88269E-06   -0.59537E-06  1424   0.139E-02
   1 F= -.13152985E+03 E0= -.13152985E+03  d E =-.112120E-16

KSe2Br4, as DFT relaxed it:
P1; a 7.342, b 8.010, c 9.185, α 100.7, β 90.6, γ 116.4
K 0.413 0.483 0.564
K 0.187 0.918 0.910
Se 0.183 0.665 0.183
Se 0.839 0.128 0.759
Se 0.843 0.430 0.714
Se 0.145 0.900 0.333
Br 0.899 0.732 0.581
Br 0.763 0.553 0.959
Br 0.921 0.220 0.478
Br 0.514 0.700 0.263
Br 0.463 0.922 0.650
Br 0.348 0.189 0.237
Br 0.753 0.088 0.008
Br 0.227 0.322 0.859
K has 5 or 6 Br at 3.15–3.45 Å; Se has 1 to 4 Br at 2.41–2.81 Å; Se–Se contacts of 2.24–2.52 Å.

The relaxation of KSe2Br4 on the coarser k-mesh, printed by the script:
step   energy/eV  volume/Å³  force/(eV/Å)  pressure/GPa  cycles
   1  -185.89079    528.211         0.159        -0.522      10
   2  -185.92367     517.71        0.1552        -0.406      11
   3  -185.98396    500.425         0.097        -0.192      11
   4  -186.01408    487.588        0.0633         0.018      11
   5  -186.02694    478.988        0.0675          0.14      10
   6   -186.0363    477.128        0.0752         0.117       9
   7  -186.04649    477.256        0.0892         -0.02      11
   8  -186.05941    476.137        0.1232        -0.087       9
   9  -186.07265    475.668        0.1705         -0.15      10
  10  -186.08304     477.31        0.2507        -0.175       9
  11   -186.0926    480.078        0.1574        -0.164      10
  12  -186.10082    477.011        0.0981        -0.098      10
  13  -186.10944     476.96        0.0763        -0.002      10
  14  -186.11312    474.213        0.0506        -0.012      10
  15  -186.11587    473.082        0.0313          0.01      10
  16  -186.11769    472.883        0.0317         0.009       9
  17  -186.11864    472.385        0.0327         0.012      10
  18  -186.11906    472.548        0.0125         0.011      10

VASP's OSZICAR for KSe2Br4, on the final 4×4×3 k-mesh:
       N       E                     dE             d eps       ncg     rms          rms(c)
DAV:   1    -0.186122489397E+03   -0.18612E+03   -0.18501E+00  3688   0.736E+00    0.797E-01
DAV:   2    -0.186126038130E+03   -0.35487E-02   -0.17945E-01  5476   0.259E+00    0.777E-01
DAV:   3    -0.186122967272E+03    0.30709E-02   -0.14123E-02  4680   0.563E-01    0.502E-01
DAV:   4    -0.186120987440E+03    0.19798E-02   -0.76633E-03  5740   0.441E-01    0.104E-01
DAV:   5    -0.186121017644E+03   -0.30204E-04   -0.28109E-03  4520   0.184E-01    0.106E-01
DAV:   6    -0.186120930543E+03    0.87100E-04   -0.32490E-04  5344   0.107E-01    0.463E-02
DAV:   7    -0.186120899596E+03    0.30948E-04   -0.12064E-04  4440   0.417E-02    0.158E-02
DAV:   8    -0.186120895538E+03    0.40574E-05   -0.19076E-05  3896   0.254E-02
   1 F= -.18612090E+03 E0= -.18612090E+03  d E =-.218021E-18

SeBr3, as DFT relaxed it:
Cm; a 14.266, b 8.363, c 4.515, α 90.0, β 105.3, γ 90.0
Se 2a 0.783 0.000 0.338
Se 2a 0.970 0.000 0.607
Br 4b 0.276 0.734 0.656
Br 4b 0.516 0.719 0.356
Br 2a 0.595 0.000 0.068
Br 2a 0.256 0.000 0.984
Se has 2 or 3 Br at 2.33–2.64 Å; Br–Br contacts of 2.73 Å; Se–Se contacts of 2.62 Å.

The relaxation of SeBr3 on the coarser k-mesh, printed by the script:
step   energy/eV  volume/Å³  force/(eV/Å)  pressure/GPa  cycles
   1  -107.32483    276.415         0.056        -0.699       8
   2  -107.34637    270.905         0.058        -0.563      10
   3  -107.36977    263.095        0.0528        -0.308      10
   4   -107.3791    255.754        0.0304         0.023      10
   5  -107.37989    255.248        0.0116         0.057       9
   6  -107.38127    254.627        0.0722          0.18       9
   7  -107.38313     255.13        0.0346         0.085       9
   8  -107.38688    256.403        0.0677         0.151       9
   9  -107.39059    259.262          0.05         0.054      10
  10  -107.39133    259.763         0.065        -0.064      10
  11  -107.39223     260.29        0.0488         0.098       9
  12  -107.39297    259.845        0.0156         0.012       9

VASP's OSZICAR for SeBr3, on the final 5×3×4 k-mesh:
       N       E                     dE             d eps       ncg     rms          rms(c)
DAV:   1    -0.107404909828E+03   -0.10740E+03   -0.96408E-01  2536   0.598E+00    0.600E-01
DAV:   2    -0.107391512127E+03    0.13398E-01   -0.73890E-02  2992   0.143E+00    0.243E-01
DAV:   3    -0.107392736770E+03   -0.12246E-02   -0.11917E-02  2888   0.472E-01    0.149E-01
DAV:   4    -0.107392875975E+03   -0.13920E-03   -0.14587E-03  2992   0.199E-01    0.610E-02
DAV:   5    -0.107392947719E+03   -0.71744E-04   -0.51997E-04  3024   0.119E-01    0.183E-02
DAV:   6    -0.107392949328E+03   -0.16090E-05   -0.54869E-05  2968   0.384E-02    0.106E-02
DAV:   7    -0.107392949466E+03   -0.13835E-06   -0.19633E-05  3048   0.227E-02
   1 F= -.10739295E+03 E0= -.10739295E+03  d E =-.638963E-16

KBr3, as DFT relaxed it:
Pnma; a 9.616, b 5.990, c 8.768, α 90.0, β 90.0, γ 90.0
K 4c 0.173 0.250 0.470
Br 4c 0.840 0.250 0.355
Br 4c 0.626 0.250 0.548
Br 4c 0.430 0.250 0.733
K has 10 Br at 3.27–3.78 Å; Br–Br contacts of 2.49–2.66 Å.

The relaxation of KBr3 on the coarser k-mesh, printed by the script:
step   energy/eV  volume/Å³  force/(eV/Å)  pressure/GPa  cycles
   1  -205.99989    528.141        0.0595          -0.6       9
   2  -206.03005    517.645        0.0574        -0.355      10
   3  -206.05381    506.909         0.014        -0.049       9
   4  -206.05414    505.097        0.0033         0.023      10

VASP's OSZICAR for KBr3, on the final 4×3×3 k-mesh:
       N       E                     dE             d eps       ncg     rms          rms(c)
DAV:   1    -0.206043368840E+03   -0.20604E+03   -0.20561E+00  2144   0.723E+00    0.899E-01
DAV:   2    -0.206055118721E+03   -0.11750E-01   -0.15479E-01  3400   0.198E+00    0.935E-01
DAV:   3    -0.206055321047E+03   -0.20233E-03   -0.41715E-03  3088   0.263E-01    0.668E-01
DAV:   4    -0.206056011174E+03   -0.69013E-03   -0.48980E-03  2784   0.320E-01    0.159E-01
DAV:   5    -0.206056137079E+03   -0.12590E-03   -0.82258E-04  3044   0.105E-01    0.160E-01
DAV:   6    -0.206056155643E+03   -0.18564E-04   -0.15654E-04  2816   0.597E-02    0.149E-02
DAV:   7    -0.206056149341E+03    0.63015E-05   -0.24339E-05  2256   0.230E-02    0.228E-02
DAV:   8    -0.206056146617E+03    0.27237E-05   -0.16458E-05  2144   0.179E-02
   1 F= -.20605615E+03 E0= -.20605615E+03  d E =-.837084E-11

SeBr, as DFT relaxed it:
Aea2; a 14.525, b 6.524, c 5.086, α 90.0, β 90.0, γ 90.0
Se 8b 0.449 0.869 0.182
Br 8b 0.168 0.435 0.505
Se has 1 Br at 2.41 Å; Se–Se contacts of 2.26 Å.

The relaxation of SeBr on the coarser k-mesh, printed by the script:
step   energy/eV  volume/Å³  force/(eV/Å)  pressure/GPa  cycles
   1  -109.61868    269.208        0.0409        -0.788       8
   2  -109.64526     263.85        0.0438        -0.685      10
   3  -109.69317     251.42        0.0346        -0.324      10
   4  -109.70752     238.16        0.0463         0.238      10
   5  -109.70865    240.973         0.004         0.012      10

VASP's OSZICAR for SeBr, on the final 6×6×2 k-mesh:
       N       E                     dE             d eps       ncg     rms          rms(c)
DAV:   1    -0.109727721880E+03   -0.10973E+03   -0.90685E-01  2096   0.605E+00    0.660E-01
DAV:   2    -0.109705909892E+03    0.21812E-01   -0.77260E-02  2472   0.170E+00    0.297E-01
DAV:   3    -0.109706907999E+03   -0.99811E-03   -0.22305E-02  2688   0.637E-01    0.174E-01
DAV:   4    -0.109707245555E+03   -0.33756E-03   -0.30308E-03  2424   0.308E-01    0.795E-02
DAV:   5    -0.109707244518E+03    0.10367E-05   -0.46691E-04  2448   0.168E-01    0.140E-02
DAV:   6    -0.109707251760E+03   -0.72414E-05   -0.13437E-04  2456   0.562E-02    0.113E-02
DAV:   7    -0.109707250111E+03    0.16489E-05   -0.88573E-06  2384   0.139E-02
   1 F= -.10970725E+03 E0= -.10970725E+03  d E =-.218937E-13

K2SeBr6, as DFT relaxed it:
Fm-3m; a 10.355, b 10.355, c 10.355, α 90.0, β 90.0, γ 90.0
K 8c 0.250 0.250 0.750
Se 4a 0.000 0.000 0.000
Br 24e 0.248 0.000 0.000
K has 12 Br at 3.66 Å; Se has 6 Br at 2.57 Å.

The relaxation of K2SeBr6 on the coarser k-mesh, printed by the script:
step   energy/eV  volume/Å³  force/(eV/Å)  pressure/GPa  cycles
   1  -117.96142    288.608        0.0228        -0.548      13
   2  -117.97787    282.874        0.0176        -0.246      10
   3  -117.98235    277.567        0.0032         0.049      11

VASP's OSZICAR for K2SeBr6, on the final 4×4×4 k-mesh:
       N       E                     dE             d eps       ncg     rms          rms(c)
DAV:   1    -0.117982919754E+03   -0.11798E+03   -0.11626E+00   864   0.695E+00    0.669E-01
DAV:   2    -0.117989907100E+03   -0.69873E-02   -0.77366E-02  1320   0.188E+00    0.120E+00
DAV:   3    -0.117989988115E+03   -0.81015E-04   -0.13247E-03   960   0.198E-01    0.126E+00
DAV:   4    -0.117990825960E+03   -0.83785E-03   -0.28305E-03   976   0.330E-01    0.319E-01
DAV:   5    -0.117990701935E+03    0.12402E-03   -0.90606E-04  1136   0.164E-01    0.103E-01
DAV:   6    -0.117990602654E+03    0.99281E-04   -0.20281E-04  1024   0.627E-02    0.963E-02
DAV:   7    -0.117990554637E+03    0.48017E-04   -0.11803E-04  1040   0.515E-02    0.367E-02
DAV:   8    -0.117990553241E+03    0.13967E-05   -0.15947E-05  1208   0.165E-02
   1 F= -.11799055E+03 E0= -.11799055E+03  d E =-.149849E-21

N, as DFT relaxed it:
P42/mnm; a 3.963, b 3.963, c 5.140, α 90.0, β 90.0, γ 90.0
N 4f 0.902 0.902 0.000
N–N contacts of 1.10 Å.

The relaxation of N on the coarser k-mesh, printed by the script:
step  energy/eV  volume/Å³  force/(eV/Å)  pressure/GPa  cycles
   1  -36.09055     89.163        0.7985          0.74       8
   2   -36.0929     87.388        0.8177         0.817       9
   3  -36.09998     82.655        0.3877         0.419       8
   4  -36.10111     82.069        0.0048        -0.115       8
   5  -36.10132     81.142        0.0217        -0.126       8
   6  -36.10168     80.093        0.0029        -0.033       7
   7  -36.10164     80.718        0.0047        -0.097       9

VASP's OSZICAR for N, on the final 8×8×7 k-mesh:
       N       E                     dE             d eps       ncg     rms          rms(c)
DAV:   1    -0.361053631932E+02   -0.36105E+02   -0.62533E-01  2880   0.129E+01    0.654E-01
DAV:   2    -0.361016075842E+02    0.37556E-02   -0.13183E-02  3856   0.107E+00    0.344E-01
DAV:   3    -0.361016013584E+02    0.62258E-05   -0.34395E-03  4232   0.624E-01    0.723E-02
DAV:   4    -0.361016443122E+02   -0.42954E-04   -0.12937E-04  4576   0.113E-01    0.242E-02
DAV:   5    -0.361016557763E+02   -0.11464E-04   -0.96922E-06  3792   0.270E-02    0.373E-03
DAV:   6    -0.361016569984E+02   -0.12221E-05   -0.75123E-07  3240   0.107E-02    0.120E-03
DAV:   7    -0.361016577201E+02   -0.72174E-06   -0.36363E-07  3216   0.700E-03
   1 F= -.36101658E+02 E0= -.36101658E+02  d E =-.258984E-11

Se7Br2, as DFT relaxed it:
P-1; a 4.376, b 7.886, c 8.450, α 64.6, β 77.6, γ 87.3
Se 1f 0.500 0.000 0.500
Se 2i 0.486 0.483 0.748
Se 2i 0.729 0.739 0.766
Se 2i 0.630 0.234 0.990
Br 2i 0.145 0.136 0.698
Se has 0 or 2 Br at 2.58 Å; Se–Se contacts of 2.33–2.66 Å.

The relaxation of Se7Br2 on the coarser k-mesh, printed by the script:
step   energy/eV  volume/Å³  force/(eV/Å)  pressure/GPa  cycles
   1  -125.50044    286.418        0.1646         -1.16       9
   2  -125.53522    280.707        0.1696         -1.05       9
   3  -125.58975    271.345        0.1311        -0.776      10
   4  -125.62286    262.203        0.0876        -0.377      10
   5  -125.63002    255.559         0.033         0.126       9
   6  -125.62937    255.562        0.0453         0.141       9
   7  -125.63173    257.277         0.012        -0.031      10
   8  -125.63178    256.936        0.0091         0.011       9

VASP's OSZICAR for Se7Br2, on the final 6×3×3 k-mesh:
       N       E                     dE             d eps       ncg     rms          rms(c)
DAV:   1    -0.125662186011E+03   -0.12566E+03   -0.11197E+00  2410   0.627E+00    0.742E-01
DAV:   2    -0.125633373836E+03    0.28812E-01   -0.10833E-01  2628   0.189E+00    0.368E-01
DAV:   3    -0.125630755100E+03    0.26187E-02   -0.42848E-02  2778   0.966E-01    0.164E-01
DAV:   4    -0.125631764605E+03   -0.10095E-02   -0.11340E-02  2704   0.475E-01    0.107E-01
DAV:   5    -0.125631919070E+03   -0.15447E-03   -0.86882E-04  2802   0.185E-01    0.249E-02
DAV:   6    -0.125631886087E+03    0.32984E-04   -0.11496E-04  2736   0.764E-02    0.747E-03
DAV:   7    -0.125631892669E+03   -0.65822E-05   -0.49875E-05  2868   0.348E-02    0.582E-03
DAV:   8    -0.125631892022E+03    0.64709E-06   -0.22293E-06  1600   0.886E-03
   1 F= -.12563189E+03 E0= -.12563189E+03  d E =-.341608E-11

SeBr4, as DFT relaxed it:
C2/c; a 17.130, b 10.458, c 15.415, α 90.0, β 116.7, γ 90.0
Se 8f 0.501 0.731 0.392
Se 8f 0.860 0.522 0.181
Br 8f 0.619 0.745 0.550
Br 8f 0.500 0.504 0.374
Br 8f 0.874 0.752 0.193
Br 8f 0.000 0.507 0.126
Br 8f 0.113 0.247 0.063
Br 8f 0.757 0.518 0.013
Br 8f 0.129 0.249 0.315
Br 8f 0.757 0.506 0.246
Se has 3 Br at 2.37–2.42 Å.

The relaxation of SeBr4 on the coarser k-mesh, printed by the script:
step   energy/eV  volume/Å³  force/(eV/Å)  pressure/GPa  cycles
   1  -536.88294   1449.059        0.2253        -0.752       8
   2  -537.03449   1420.269        0.2268        -0.708      10
   3  -537.29289   1372.421         0.217         -0.63       9
   4  -537.52939   1323.918        0.1891          -0.5       9
   5  -537.69412   1281.857        0.1472        -0.332       9
   6  -537.77768    1241.18        0.0663        -0.068       9
   7   -537.7827   1233.833        0.0171         0.004       9

VASP's OSZICAR for SeBr4, on the final 3×3×2 k-mesh:
       N       E                     dE             d eps       ncg     rms          rms(c)
DAV:   1    -0.537779811883E+03   -0.53778E+03   -0.48907E+00  3718   0.671E+00    0.991E-01
DAV:   2    -0.537761130392E+03    0.18681E-01   -0.11865E-01  4200   0.106E+00    0.502E-01
DAV:   3    -0.537766069781E+03   -0.49394E-02   -0.55504E-02  4194   0.480E-01    0.255E-01
DAV:   4    -0.537766082384E+03   -0.12602E-04   -0.60240E-03  4024   0.229E-01    0.150E-01
DAV:   5    -0.537766671273E+03   -0.58889E-03   -0.25395E-03  4000   0.131E-01    0.272E-02
DAV:   6    -0.537766658728E+03    0.12545E-04   -0.13479E-04  4192   0.248E-02    0.203E-02
DAV:   7    -0.537766653831E+03    0.48970E-05   -0.36758E-05  3232   0.166E-02
   1 F= -.53776665E+03 E0= -.53776665E+03  d E =-.240843E-17
